# Inelastic neutron scattering: Sn2B2OF8, polymorph S2

The nominal charges in Sn2B2OF8 are Sn +2, B +3, O -2 and F -1.

Inelastic neutron scattering of polymorph S2: peaks of a powder's coherent one-phonon spectrum at 20 K, from the learned potential's phonons, averaged over Q from 2 to 10 1/Å
A peak is a bin, 1.30 meV wide, that stands over three combined standard errors above the dip between it and any higher one. The search starts after the first bin that lies wholly above 0.1 THz, and at most the ten highest are listed.
| Energy (meV) | THz | S (fm² per meV and atom) | Standard error of S over ten batches of directions |
| --- | --- | --- | --- |
| 3.2 | 0.78 | 0.2476 | ±0.0063 |
| 12.3 | 2.98 | 0.1708 | ±0.0038 |
| 17.5 | 4.24 | 0.1208 | ±0.0033 |
| 22.7 | 5.49 | 0.0588 | ±0.0017 |
| 25.3 | 6.12 | 0.0471 | ±0.0012 |
| 37.0 | 8.94 | 0.0736 | ±0.0020 |
| 48.7 | 11.77 | 0.0308 | ±0.0007 |
| 56.4 | 13.65 | 0.0341 | ±0.0007 |
| 61.6 | 14.90 | 0.0349 | ±0.0008 |
| 69.4 | 16.79 | 0.0335 | ±0.0007 |

Limits and warnings
The bars cover the sampling alone. Incoherent scattering, absorption, scattering by several phonons and the modes' widths are left out, as is which Q and E an instrument can reach.
With the force constants interpolated between the supercell's own wave vectors, S2 has imaginary modes down to 0.36i THz, which are left out of any sum that meets them. At q = (−1/10, 0, −1/10) in the conventional cell's reciprocal axes, interpolation gives 0.36i THz, and a supercell that holds that wave vector gives 0.28 THz. So that mode is an artefact of the interpolation. False softness tends to overstate the atoms' thermal motion, and makes other values that hang on the lowest modes less sure.
In S2 51% of the rms force at 600 K isn't harmonic, so its values at that temperature and above are rough.
For F in S2 40% of the rms force isn't harmonic at 300 K, so that element's motion is rough from there.
No separate long-range electric term is added to the phonons, so the splitting of longitudinal from transverse optical modes is missing at Γ and rough near it.
Neutrons are strongly absorbed by natural B, and that absorption is left out.

Wall time and hardware
The phonons, the pair distributions and the neutron spectra together, in the learned potential, for S2 (26 atoms in the cell): 40 s on one H100 and 20 CPU cores, both shared with up to five other calculations.
